# Thermal conductivity of the lattice: Fe5Pd4O2F14, polymorph S3

The nominal charges in Fe5Pd4O2F14 are Fe +2, Pd +2, O -2 and F -1.

Thermal conductivity of the lattice of polymorph S3, from three-phonon and isotope scattering in the learned potential (phono3py, relaxation times, with the terms between branches)
| T (K) | Mean over directions (W/(m K)) | Share from coherence between branches |
| --- | --- | --- |
| 100 | 4.84 | 6% |
| 200 | 2.61 | 22% |
| 300 | 2.03 | 34% |
| 600 | 1.48 | 55% |
| 900 | 1.28 | 66% |

At 300 K, in W/(m K)
| Mean | Error bar | Along a | Along b | Along c | Mean with 30 nm grains |
| --- | --- | --- | --- | --- | --- |
| 2.0 | ±0.4 | 2.70 | 2.70 | 0.962 | 1.69 |

Sources of the error bar of S3, added in quadrature
| Source | Arithmetic | Change (W/(m K)) |
| --- | --- | --- |
| Mesh, carried on to an endless one | (2.030 − 1.969)/(∛(56/36) − 1) | 0.384 |
| Range of the constants | 1.878 − 1.969 | −0.091 |

The conductivity of S3 by mesh, at 300 K in W/(m K)
| Run | Wave vectors | Of those, on the line through Γ along the cell's longest repeat | Along that repeat | Along a | Along b | Along c | Mean | Largest share of the particle part in one mode and its images |
| --- | --- | --- | --- | --- | --- | --- | --- | --- |
| Main | 56 | 1 | 0.978 | 2.70 | 2.70 | 0.962 | 2.03 | 3% |
| Second run | 144 | 3 | 1.44 | 2.74 | 2.74 | 1.43 | 2.17 | 3% |

Diffusivity κ/C and effusivity √(κC) of S3, from the mean conductivity and the harmonic heat capacity
| T (K) | κ (W/(m K)) | C (MJ/(m³ K)) | Diffusivity (mm²/s) | Effusivity (W √s/(m² K)) |
| --- | --- | --- | --- | --- |
| 100 | 4.84 | 1.22 | 3.98 | 2430 |
| 300 | 2.03 | 2.43 | 0.835 | 2220 |
| 600 | 1.48 | 2.77 | 0.533 | 2020 |

The modes of S3 at 300 K, with medians weighted by the heat carried as particles
| Median frequency (THz) | Speed (km/s) | Lifetime (ps) | Mean free path (nm) |
| --- | --- | --- | --- |
| 1.8 | 1.67 | 4.8 | 7.6 |

Anharmonicity of S3
| T (K) | Width ÷ frequency, capped at 100%, mean by heat capacity | Heat capacity in overdamped modes | Anharmonic share of the rms force |
| --- | --- | --- | --- |
| 100 | 0.7% | 0.0% | 20% |
| 300 | 2.6% | 0.0% | 26% |
| 600 | 5.2% | 0.0% | 36% |

Limits and warnings
The bar is the mean's alone, and covers the mesh and the range of the third-order constants, but those constants weren't tested against DFT for S3. It doesn't cover the harmonic supercell's size, four-phonon scattering, the shift of frequencies with temperature or defects, which may matter more.

This is the lattice's part alone. If it is a metal, as in the DFT that relaxed it, the electrons carry heat too and scatter the phonons, and both are left out.
For these phonons DFT's structure of S3 was relaxed afresh in the learned potential, which changed it by 2.0% in volume and up to 0.83 Å in an atom's place. The phonons are those of the result, which can differ from the search's structure too.
In the learned potential S3 doesn't keep DFT's structure (P-1). Relaxed and then shaken, it falls by a further 1.1 meV per atom to a distorted one (C2/c), and its phonons are those of that structure.
The potential has no spins, so magnetic order, its heat capacity and its coupling to the lattice are left out.
No separate long-range electric term is added to the phonons, so the splitting of longitudinal from transverse optical modes is missing at Γ and rough near it.
The values are for a perfect crystal, and assume that the phase survives at each temperature.

Wall time and hardware
The test of anharmonicity, the third-order constants and phono3py's three runs, in the learned potential, for S3 (50 atoms in the cell): 1,016 s on one H100 and 20 CPU cores, both shared with up to five other calculations.



Relaxed in the learned potential, S3 has the same structure as S1 and S4, with no atom over 0.01 Å from its counterpart. So these
  values are that one structure's, and can't tell those polymorphs apart.